# Thermal conductivity of the lattice: SrVPo3, polymorph S27

The DFT runs are in VASP (r²SCAN+rVV10).

The nominal charges in SrVPo3 are Sr +2, V +4 and Po -2.

Thermal conductivity of the lattice of polymorph S27, from three-phonon and isotope scattering in PET-MAD (phono3py, relaxation times, with the terms between branches)
| T (K) | Mean over directions (W/(m K)) | Share from coherence between branches |
| --- | --- | --- |
| 100 | 0.847 | 10% |
| 200 | 0.490 | 25% |
| 300 | 0.379 | 35% |
| 600 | 0.270 | 55% |
| 900 | 0.234 | 65% |

At 300 K, in W/(m K)
| Mean | Error bar | Along a | Along b | Along c | Mean with 30 nm grains |
| --- | --- | --- | --- | --- | --- |
| 0.38 | ±0.07 | 0.452 | 0.441 | 0.251 | 0.322 |

Sources of the error bar of S27, added in quadrature
| Source | Arithmetic | Change (W/(m K)) |
| --- | --- | --- |
| Mesh, carried on to an endless one | (0.379 − 0.362)/(∛(324/147) − 1) | 0.056 |
| Range of the constants | 0.387 − 0.362 | 0.025 |
| The potential against DFT, in the particle part | 0.246 × (0.92²/0.93^3.5 − 1) | 0.022 |
| The potential against DFT, in the coherence | 0.133 × (1/√0.93 − 1) | 0.005 |

Diffusivity κ/C and effusivity √(κC) of S27, from the mean conductivity and the harmonic heat capacity
| T (K) | κ (W/(m K)) | C (MJ/(m³ K)) | Diffusivity (mm²/s) | Effusivity (W √s/(m² K)) |
| --- | --- | --- | --- | --- |
| 100 | 0.847 | 1.03 | 0.824 | 930 |
| 300 | 0.379 | 1.20 | 0.315 | 670 |
| 600 | 0.270 | 1.22 | 0.221 | 580 |

The modes of S27 at 300 K, with medians weighted by the heat carried as particles
| Median frequency (THz) | Speed (km/s) | Lifetime (ps) | Mean free path (nm) |
| --- | --- | --- | --- |
| 0.7 | 0.98 | 5.5 | 5.2 |

Anharmonicity of S27
| T (K) | Width ÷ frequency, capped at 100%, mean by heat capacity | Heat capacity in overdamped modes | Anharmonic share of the rms force |
| --- | --- | --- | --- |
| 100 | 1.6% | 0.0% | 22% |
| 300 | 4.8% | 0.0% | 37% |
| 600 | 9.6% | 0.0% | 50% |

The potential's forces over r²SCAN+rVV10's (with 3 of the cell's spins up and 1 down, and U = 2.20 eV on V, from the calculation of U), in a shaken cell of S27
| Part | Ratio | Rms miss |
| --- | --- | --- |
| Harmonic | 0.93 | 26% |
| Anharmonic | 0.92 | 29% |

Limits and warnings
The bar is the mean's alone, and covers the mesh and the range of the third-order constants, and the potential's difference from DFT. It doesn't cover the harmonic supercell's size, four-phonon scattering, the shift of frequencies with temperature or defects, which may matter more.
This is the lattice's part alone. If it is a metal, as in the DFT that relaxed it, the electrons carry heat too and scatter the phonons, and both are left out.
The potential has no spins, so magnetic order, its heat capacity and its coupling to the lattice are left out.
In S27 50% of the rms force at 600 K isn't harmonic, so its values at that temperature and above are rough.
For V in S27 42% of the rms force isn't harmonic at 300 K, so that element's motion is rough from there.
No separate long-range electric term is added to the phonons, so the splitting of longitudinal from transverse optical modes is missing at Γ and rough near it.
The values are for a perfect crystal, and assume that the phase survives at each temperature.

Potential
The potential here is PET-MAD (pet-mad-s v1.6.0), an open one that learned r²SCAN and covers these elements. It has no spin–orbit coupling, and no bar covers that. Po is given a mass of 208.98, and the heat and damage of radioactive decay are left out.

Wall time and hardware
The test of anharmonicity, the third-order constants and phono3py's three runs, in PET-MAD, for S27 (20 atoms in the cell): 1,173 s on 60 CPU cores, of which the potential used 32.
Three self-consistent points with forces in r²SCAN+rVV10 (VASP, without symmetry), for S27 (20 atoms in the cell): 329 min on 16 CPU cores.


